# A search for the first reaction for F2-1: YScAl16Hg2O28

Its self-consistent runs, the preliminary ones and those for corrections included. Energies and band edges depend on the cutoff and k-points, and different programs and functionals share no zero
| Program | Functional | Cutoff (eV) | Cell | Å³/atom | k-points | Energy (eV) | Pressure (GPa) | Largest force (eV/Å) |
| --- | --- | --- | --- | --- | --- | --- | --- | --- |
| VASP | r2scan+rvv10 (spin) | 500 | Al4O6 | 8.514 | 13 | −95.09788 |  | 0.0292 |
| VASP | r2scan+rvv10 | 600 | Al4O6 | 8.441 | 10 | −95.10422 | 0.030 | 0.0027 |
| VASP | r2scan+rvv10 | 600 | Al4O6 | 8.441 | 32 | −95.10554 | 0.064 | 0.0028 |
| VASP | r2scan+rvv10 (spin) | 500 | Hg4O4 | 16.745 | 16 | −221.33204 |  | 0.0650 |
| VASP | r2scan+rvv10 | 600 | Hg4O4 | 16.084 | 10 | −221.40338 | 0.040 | 0.0021 |
| VASP | r2scan+rvv10 | 600 | Hg4O4 | 16.084 | 36 | −221.39152 | 0.082 | 0.0040 |
| VASP | r2scan+rvv10 (spin) | 500 | Sc6Al2O12 | 11.014 | 6 | −239.67618 |  | 0.1189 |
| VASP | r2scan+rvv10 | 600 | Sc6Al2O12 | 10.898 | 6 | −239.73476 | 0.063 | 0.0097 |
| VASP | r2scan+rvv10 | 600 | Sc6Al2O12 | 10.898 | 20 | −239.73561 | 0.031 | 0.0108 |
| VASP | r2scan+rvv10 (spin) | 500 | Y12Al20O48 | 10.815 | 3 | −942.41381 |  | 0.0539 |
| VASP | r2scan+rvv10 | 600 | Y12Al20O48 | 10.757 | 3 | −942.42370 | 0.024 | 0.0019 |
| VASP | r2scan+rvv10 | 600 | Y12Al20O48 | 10.757 | 4 | −942.42467 | 0.025 | 0.0017 |
| VASP | r2scan+rvv10 (spin) | 500 | Y6H18 | 9.594 | 6 | −199.47806 |  | 0.0717 |
| VASP | r2scan+rvv10 | 600 | Y6H18 | 9.479 | 12 | −199.57978 | 0.002 | 0.0026 |
| VASP | r2scan+rvv10 | 600 | Y6H18 | 9.479 | 32 | −199.58257 | −0.108 | 0.0023 |
| VASP | r2scan+rvv10 (spin) | 500 | Al4H4O8 | 7.366 | 18 | −127.34378 |  | 0.1773 |
| VASP | r2scan+rvv10 | 600 | Al4H4O8 | 7.278 | 12 | −127.36646 | 0.028 | 0.0210 |
| VASP | r2scan+rvv10 | 600 | Al4H4O8 | 7.278 | 42 | −127.36752 | 0.033 | 0.0212 |
| VASP | r2scan+rvv10 (spin) | 500 | Sc16O24 | 11.878 | 4 | −512.31870 |  | 0.0277 |
| VASP | r2scan+rvv10 | 600 | Sc16O24 | 11.799 | 3 | −512.43558 | 0.030 | 0.0024 |
| VASP | r2scan+rvv10 | 600 | Sc16O24 | 11.799 | 8 | −512.43739 | 0.024 | 0.0014 |
| VASP | r2scan+rvv10 (spin) | 500 | Al10H2O16 | 8.437 | 8 | −253.61443 |  | 0.2713 |
| VASP | r2scan+rvv10 | 600 | Al10H2O16 | 8.367 | 6 | −253.63414 | 0.010 | 0.0090 |
| VASP | r2scan+rvv10 | 600 | Al10H2O16 | 8.367 | 18 | −253.63713 | 0.001 | 0.0088 |
| VASP | r2scan+rvv10 (spin) | 500 | Y12Sc8Al12O48 | 11.710 | 3 | −1007.79977 |  | 0.0625 |
| VASP | r2scan+rvv10 | 600 | Y12Sc8Al12O48 | 11.641 | 3 | −1007.85633 | 0.042 | 0.0033 |
| VASP | r2scan+rvv10 | 600 | Y12Sc8Al12O48 | 11.641 | 4 | −1007.85302 | 0.015 | 0.0037 |
